# The study of self-trapping for S38: Ag4B2OF8

Its other runs
| Program | Run | Functional | Cutoff or basis | Atoms | k-mesh | Energy (eV) | Levels round the gap (eV) |
| --- | --- | --- | --- | --- | --- | --- | --- |
| VASP | supercell | pbesol | 420 eV | 90 | one point | −448.87449 | 2.387 2.418 3.827 4.757 |
| VASP | supercell | r2scan+rvv10 | 420 eV | 90 | one point | −944.52652 | 2.214 2.274 4.147 5.114 |
| VASP | neutral supercell distorted for a carrier | pbesol | 420 eV | 90 | one point | −448.22285 | 2.615 3.566 3.777 4.641 |
| VASP | neutral supercell distorted for a carrier | pbesol | 420 eV | 90 | one point | −448.21323 | 2.621 3.619 3.870 4.731 |
| VASP | neutral supercell distorted for a carrier | pbesol | 420 eV | 90 | one point | −448.25807 | 2.607 3.587 3.790 4.647 |
| VASP | neutral supercell distorted for a carrier | pbesol | 420 eV | 90 | one point | −448.17171 | 2.453 3.573 3.853 4.777 |
| VASP | neutral supercell distorted for a carrier | pbesol | 420 eV | 90 | one point | −448.24106 | 2.776 3.622 3.831 4.683 |
| VASP | neutral supercell distorted for a carrier | pbesol | 420 eV | 90 | one point | −448.19857 | 2.584 3.530 3.772 4.631 |
| VASP | neutral supercell distorted for a carrier | pbesol | 420 eV | 90 | one point | −448.19838 | 2.611 3.571 3.774 4.633 |
| VASP | neutral supercell distorted for a carrier | r2scan+rvv10 | 420 eV | 90 | one point | −943.75469 | 2.394 3.624 4.144 5.062 |
| VASP | neutral supercell distorted for a carrier | r2scan+rvv10 | 420 eV | 90 | one point | −943.70833 | 2.773 3.780 4.127 4.999 |
| VASP | neutral supercell distorted for a carrier | r2scan+rvv10 | 420 eV | 90 | one point | −943.65298 | 2.720 3.786 4.089 4.968 |
| VASP | supercell | pbesol | 420 eV | 90 | one point | −448.86747 | 2.381 2.415 3.829 4.761 |
| VASP | supercell | pbesol | 420 eV | 90 | one point | −448.87015 | 2.398 2.421 3.834 4.766 |
| VASP | supercell | pbesol | 420 eV | 90 | one point | −448.86850 | 2.399 2.422 3.834 4.767 |
